# Excerpts of the magnetic runs: Ba5Eu2Se4O16 (part 1 of 3)

The nominal charges in Ba5Eu2Se4O16 are Ba +2, Eu +3, Se +4 and O -2.

Starting structure, polymorph S2, as r²SCAN+rVV10 relaxed it
atoms  volume (Å³ an atom)
54     17.759

Our DFT code, linear response in r²SCAN+U, polymorph S2, in a first state, with U in = Eu 4.0 eV, cell repeated 1×1×1
Crystal: 54 atoms, lattice volume = 958.976 Å³
Eu (atom 50 and its equivalents): n₀ = 6.1415, χ₀ = -0.0881 eV⁻¹, χ = -0.0672 eV⁻¹, U = 3.525 eV
Eu (atom 51 and its equivalents): n₀ = 6.1583, χ₀ = -0.0950 eV⁻¹, χ = -0.0706 eV⁻¹, U = 3.628 eV

Our DFT code, linear response in r²SCAN+U, polymorph S2, in the lowest state of the search below, with U in = Eu 3.58 eV, cell repeated 1×1×1
Crystal: 54 atoms, lattice volume = 958.976 Å³
Eu (atom 50 and its equivalents): n₀ = 6.1541, χ₀ = -0.0993 eV⁻¹, χ = -0.0726 eV⁻¹, U = 3.696 eV
Eu (atom 51 and its equivalents): n₀ = 6.1715, χ₀ = -0.1061 eV⁻¹, χ = -0.0757 eV⁻¹, U = 3.781 eV

U by element, polymorph S2. The U used comes from the state before the last search, as the mean over that element's sites, and the last column is how far it moves when recalculated in that search's lowest state
element  U used (eV)  from             change (eV)
Eu       3.58         linear response  0.16

Occupation-matrix control in r²SCAN+U, polymorph S2, Eu with 6 electrons: 11 of 11 starts converged (its two orbital bases give 11 distinct high-spin fillings), and the lowest 10 are listed
start                                              above lowest (eV an ion)  gap (eV)  moments (μB)
↑ z3 xz2 yz2 z(x2-y2) xyz y(3x2-y2), ↓ none        0.0000                    1.45      Eu |m| 5.90 to 5.91
↑ z3 xz2 yz2 z(x2-y2) xyz x(x2-3y2), ↓ none        0.0028                    1.34      Eu |m| 5.90 to 5.91
↑ z3 xz2 z(x2-y2) xyz x(x2-3y2) y(3x2-y2), ↓ none  0.0028                    1.34      Eu |m| 5.90 to 5.91
↑ x3 z3 x(y2-z2) y(z2-x2) z(x2-y2) xyz, ↓ none     0.0691                    1.09      Eu |m| 5.90 to 5.91
↑ y3 z3 x(y2-z2) y(z2-x2) z(x2-y2) xyz, ↓ none     0.1158                    0.95      Eu |m| 5.89 to 5.90
↑ x3 y3 z3 x(y2-z2) y(z2-x2) xyz, ↓ none           0.2115                    1.08      Eu |m| 5.85 to 5.86
↑ x3 y3 z3 y(z2-x2) z(x2-y2) xyz, ↓ none           0.2171                    1.17      Eu |m| 5.85 to 5.86
↑ x3 y3 z3 x(y2-z2) z(x2-y2) xyz, ↓ none           0.2258                    1.08      Eu |m| 5.85 to 5.86
↑ x3 y3 z3 x(y2-z2) y(z2-x2) z(x2-y2), ↓ none      0.3039                    1.01      Eu |m| 5.83 to 5.84
↑ x3 y3 x(y2-z2) y(z2-x2) z(x2-y2) xyz, ↓ none     0.3268                    0.75      Eu |m| 5.85 to 5.87

Our DFT code, U-ramping in r²SCAN+U, polymorph S2 (some columns)
ramp step   1: up U = 0.0000 eV  F+E_penalty+E_count = -156823.57192820 eV  (n_scf = 76, accepted)
ramp step   2: up U = 0.2500 eV  F+E_penalty+E_count = -156823.39226075 eV  (n_scf = 31, accepted)
ramp step   3: up U = 0.5000 eV  F+E_penalty+E_count = -156823.23316150 eV  (n_scf = 25, accepted)
ramp step   4: up U = 1.0000 eV  F+E_penalty+E_count = -156822.93424459 eV  (n_scf = 24, accepted)
ramp step   5: up U = 1.5000 eV  F+E_penalty+E_count = -156822.65358515 eV  (n_scf = 23, accepted)
ramp step   6: up U = 2.2500 eV  F+E_penalty+E_count = -156822.26208368 eV  (n_scf = 30, accepted)
ramp step   7: up U = 3.0000 eV  F+E_penalty+E_count = -156821.90320917 eV  (n_scf = 36, accepted)
ramp step   8: up U = 3.5800 eV  F+E_penalty+E_count = -156821.64691293 eV  (n_scf = 36, accepted)

The routes to the ground state at that U, polymorph S2. Each is named for its start, which the run is free to leave. The fillings tried have the nominal charge's count of electrons, or one within an electron of it. Where none of them beat the state that the search began with, an element's lowest filling is that state's
route                          E (eV)         gap (eV)  moments (μB)
lowest of all                  -156821.67153  1.547     Eu +5.91,-5.91,-5.91,+5.91
each element's lowest filling  -156821.65822  1.445     Eu +5.91,+5.90,+5.90,+5.91
Our code's search              -156821.67153  1.547     Eu +5.91,-5.91,-5.91,+5.91
U-ramping                      -156821.64691  1.345     Eu +5.90,+5.91,+5.91,+5.90

Unlike fillings after relaxation of the cell and atoms in r²SCAN+U+D4, polymorph S2. The spin orders are calculated on filling 1
state      atoms  volume (Å³ an atom)  space group  E (eV)         gap (eV)  moments (μB)
filling 1  54     17.899               P2_1         -156825.69096  1.438     Eu +5.91,+5.91,+5.91,+5.91
filling 2  54     17.895               P1           -156825.68051  1.444     Eu +5.91,+5.91,+5.91,+5.91

The primitive cell to which the supercells and wavevectors below refer, and its spins, polymorph S2
a =   8.8817   0.0004   0.0080  (Å; length 8.882)
b =   0.0004   9.1589  -0.0002  (Å; length 9.159)
c =  -4.0844  -0.0004  11.8778  (Å; length 12.560)
element  fractional position   moment (μB)
Eu       0.9987 0.3451 0.4983  +5.91
Eu       0.5010 0.8451 0.5012  +5.91
Eu       0.4996 0.3452 0.4986  +5.91
Eu       0.0019 0.8450 0.5016  +5.91

Collinear spin orders in r²SCAN+U, polymorph S2, with the occupation matrices held (which in tests changed such energies by up to about a third): the lowest 14 of 24, each against parallel spins in its own supercell (rows of the matrix on the primitive cell)
supercell    spins     above parallel (meV a primitive cell)  gap (eV)
100/010/002  udduduud  -11.907                                1.55
100/010/001  uddu      -11.222                                1.56
100/011/002  uudddduu  -9.397                                 1.65
100/020/001  uudddduu  -8.902                                 1.66
100/010/002  uudddduu  -7.294                                 1.64
100/010/001  uudd      -6.547                                 1.65
101/010/002  uuuddddu  -6.415                                 1.55
200/010/001  uuuddddu  -6.415                                 1.55
101/010/002  uudddduu  -5.659                                 1.58
200/010/001  uudddduu  -5.659                                 1.58
100/010/001  uudu      -3.600                                 1.48
110/020/001  uuuudddd  -3.292                                 1.64
100/010/001  uuud      -3.006                                 1.54
101/010/002  uuuudddd  -2.566                                 1.62

The order that is called the lowest from here on, polymorph S2
udduduud in 100/010/002


Our DFT code, HSE06, polymorph S2, the lowest order, run in supercell 100/010/002
Crystal: 108 atoms, lattice volume = 1933.041 Å³
Magnetization: 0.0000 μB (488.0000 up, 488.0000 down)
Absolute magnetization: 49.2064 μB (∫|ρ↑−ρ↓|, with the PAW one-centre terms)
E sigma→0 (E₀):  -313132.595523 eV

Our DFT code, HSE06, polymorph S2, a rival (uddu in 100/010/001), run in supercell 100/010/002
Crystal: 108 atoms, lattice volume = 1933.041 Å³
Magnetization: 0.0000 μB (488.0000 up, 488.0000 down)
Absolute magnetization: 49.2064 μB (∫|ρ↑−ρ↓|, with the PAW one-centre terms)
E sigma→0 (E₀):  -313132.595524 eV

That rival above the lowest order, polymorph S2. It is the closest among the orders that fit one supercell with the lowest, kept their moments before the hybrid and differ from it in the fitted pairs' alignments. The hybrid's difference is rounded to a hundredth of a meV
functional  meV a primitive cell
r²SCAN+U    0.686
HSE06       -0.000



The lowest order after its own relaxation in r²SCAN+U+D4, polymorph S2. A supercell has its own k-mesh, so this energy doesn't compare with the primitive cell's
state         atoms  volume (Å³ an atom)  space group  E (eV)         gap (eV)  moments (μB)
lowest order  108    17.899               P2_1         -313651.40741  1.533     Eu +5.92,-5.92,-5.92,+5.92,-5.92,+5.92,+5.92,-5.92



Our DFT code, the run with spin–orbit coupling, polymorph S2. Fully relativistic potentials give this energy a zero of its own.
  R²SCAN+U gives a shell that isn't half full too little orbital moment, in an f shell by several times, so its orbital and total
  moments here are unreliable
Magnetization: |M| = 0.0000 μB,  M = (+0.0000, +0.0000, +0.0000) μB
E sigma→0 (E₀):  -313175.889003 eV
--- Hubbard shell moments (per corrected site; Tr N in electrons; μ in μ_B) ---
  shell 0 (Eu): Tr N=6.1480  μ_S=(+5.9668, +0.0006, -0.0001)  μ_L=(-0.3355, -0.0215, +0.0067)  μ=(+5.6314, -0.0208, +0.0066)
  shell 1 (Eu): Tr N=6.1640  μ_S=(-5.9745, -0.0010, -0.0004)  μ_L=(+0.3145, +0.0286, +0.0076)  μ=(-5.6600, +0.0276, +0.0072)
  shell 2 (Eu): Tr N=6.1639  μ_S=(-5.9744, +0.0008, -0.0006)  μ_L=(+0.3133, -0.0286, +0.0083)  μ=(-5.6611, -0.0278, +0.0078)
  shell 3 (Eu): Tr N=6.1483  μ_S=(+5.9671, -0.0007, -0.0001)  μ_L=(-0.3362, +0.0210, +0.0057)  μ=(+5.6309, +0.0203, +0.0056)
  shell 4 (Eu): Tr N=6.1480  μ_S=(-5.9668, -0.0006, +0.0001)  μ_L=(+0.3355, +0.0215, -0.0067)  μ=(-5.6314, +0.0208, -0.0066)
  (the other shells' lines are left out)

Our DFT code, high-frequency dielectric tensor by linear response in HSE06, polymorph S2, and the hybrid's share of exact exchange
  3.323    0.000    0.082
  0.000    3.365    0.000
  0.082    0.000    3.058
3 / trace = 3 / 9.747 = 0.308
Our DFT code warned that the k-mesh looks too coarse for this response.

On the structure relaxed in r2SCAN+EpsX+D4, polymorph S2 (108 atoms, P2_1, 17.536 Å³ an atom). The gaps are between the points of a coarse k-mesh, and so are upper limits
method and order                E (eV)         gap (eV)  net moment (μB)  moments (μB)
r2SCAN+EpsX+D4, lowest order    -313592.78235  5.603     0.0              Eu +5.90,-5.89,-5.89,+5.90,-5.90,+5.89,+5.89,-5.90
r2SCAN+EpsX+D4, parallel spins  -313592.76965  5.519     48.0             Eu +5.90,+5.89,+5.89,+5.90,+5.90,+5.89,+5.89,+5.90
HSE06+D4, lowest order          -313151.91932  3.214     0.0              Eu +5.88,-5.88,-5.88,+5.88,-5.88,+5.88,+5.88,-5.88

The lowest order's own cell after that relaxation, and its moments over 0.3 μB, polymorph S2
a =   8.8379   0.0001   0.0089  (Å; length 8.838)
b =   0.0001   9.1049  -0.0001  (Å; length 9.105)
c =   0.7118  -0.0002  23.5368  (Å; length 23.548)
element  fractional position   moment (μB)
Eu       0.7498 0.3453 0.2491  +5.90
Eu       0.2508 0.8451 0.2506  -5.89
Eu       0.2498 0.3451 0.2493  -5.89
Eu       0.7509 0.8452 0.2508  +5.90
Eu       0.2497 0.3453 0.7491  -5.90
Eu       0.7508 0.8451 0.7506  +5.89
Eu       0.7498 0.3451 0.7493  +5.89
Eu       0.2509 0.8452 0.7508  -5.90

Starting structure, polymorph S11, as r²SCAN+rVV10 relaxed it
atoms  volume (Å³ an atom)
54     17.626

Our DFT code, linear response in r²SCAN+U, polymorph S11, in a first state, with U in = Eu 4.0 eV, cell repeated 1×1×1
Crystal: 54 atoms, lattice volume = 951.777 Å³
The response gave no U.

Mean energy of the shell's filled levels (eV), polymorph S11, and the U at which r²SCAN+U meets HSE06: U in + (HSE06 − at U in) / (at U in + 1 − at U in)
element  measured from                      HSE06  at U in  at U in + 1  U (eV)
Eu       the mean of the filled O p levels  0.55   0.086    -0.621       3.34

Our DFT code, linear response in r²SCAN+U, polymorph S11, in the lowest state of an earlier search, with U in = Eu 3.34 eV, cell repeated 1×1×1
Crystal: 54 atoms, lattice volume = 951.777 Å³
Eu (atom 50 and its equivalents): n₀ = 6.1726, χ₀ = -0.1122 eV⁻¹, χ = -0.0783 eV⁻¹, U = 3.854 eV
Eu (atom 51 and its equivalents): n₀ = 6.1790, χ₀ = -0.1123 eV⁻¹, χ = -0.0782 eV⁻¹, U = 3.883 eV
Eu (atom 52 and its equivalents): n₀ = 6.1790, χ₀ = -0.1123 eV⁻¹, χ = -0.0781 eV⁻¹, U = 3.883 eV
Eu (atom 53 and its equivalents): n₀ = 6.1726, χ₀ = -0.1122 eV⁻¹, χ = -0.0783 eV⁻¹, U = 3.854 eV

Our DFT code, linear response in r²SCAN+U, polymorph S11, in the lowest state of the search below, with U in = Eu 3.87 eV, cell repeated 1×1×1
Crystal: 54 atoms, lattice volume = 951.777 Å³
Eu (atom 50 and its equivalents): n₀ = 6.1551, χ₀ = -0.0967 eV⁻¹, χ = -0.0714 eV⁻¹, U = 3.649 eV
Eu (atom 51 and its equivalents): n₀ = 6.1614, χ₀ = -0.0975 eV⁻¹, χ = -0.0717 eV⁻¹, U = 3.688 eV

U by element, polymorph S11. The U used comes from the state before the last search, as the mean over that element's sites, and the last column is how far it moves when recalculated in that search's lowest state
element  U used (eV)  from             change (eV)
Eu       3.87         linear response  -0.2

Occupation-matrix control in r²SCAN+U, polymorph S11, Eu with 6 electrons: 11 of 11 starts converged (its two orbital bases give 11 distinct high-spin fillings), and the lowest 10 are listed
start                                              above lowest (eV an ion)  gap (eV)  moments (μB)
↑ z3 xz2 yz2 z(x2-y2) xyz x(x2-3y2), ↓ none        0.0000                    1.58      Eu |m| 5.89 to 5.90
↑ z3 yz2 z(x2-y2) xyz x(x2-3y2) y(3x2-y2), ↓ none  0.0000                    1.58      Eu |m| 5.89 to 5.90
↑ x3 y3 x(y2-z2) y(z2-x2) z(x2-y2) xyz, ↓ none     0.0001                    1.58      Eu |m| 5.89 to 5.90
↑ z3 xz2 z(x2-y2) xyz x(x2-3y2) y(3x2-y2), ↓ none  0.0019                    1.54      Eu |m| 5.89 to 5.90
↑ z3 xz2 yz2 z(x2-y2) xyz y(3x2-y2), ↓ none        0.0083                    1.33      Eu |m| 5.89 to 5.90
↑ y3 z3 x(y2-z2) y(z2-x2) z(x2-y2) xyz, ↓ none     0.1019                    1.62      Eu |m| 5.89 to 5.92
↑ x3 z3 x(y2-z2) y(z2-x2) z(x2-y2) xyz, ↓ none     0.1903                    0.96      Eu |m| 5.85 to 5.92
↑ x3 y3 z3 y(z2-x2) z(x2-y2) xyz, ↓ none           0.2061                    1.32      Eu |m| 5.84 to 5.86
↑ x3 y3 z3 x(y2-z2) z(x2-y2) xyz, ↓ none           0.2121                    1.29      Eu |m| 5.84 to 5.85
↑ x3 y3 z3 x(y2-z2) y(z2-x2) xyz, ↓ none           0.2158                    1.29      Eu |m| 5.84 to 5.86

Our DFT code, U-ramping in r²SCAN+U, polymorph S11 (some columns)
ramp step   1: up U = 0.0000 eV  F+E_penalty+E_count = -156823.34689563 eV  (n_scf = 62, accepted)
ramp step   2: up U = 0.2500 eV  F+E_penalty+E_count = -156823.16460337 eV  (n_scf = 30, accepted)
ramp step   3: up U = 0.5000 eV  F+E_penalty+E_count = -156822.99257610 eV  (n_scf = 29, accepted)
ramp step   4: up U = 1.0000 eV  F+E_penalty+E_count = -156822.67147039 eV  (n_scf = 35, accepted)
ramp step   5: up U = 1.5000 eV  F+E_penalty+E_count = -156822.37385385 eV  (n_scf = 36, accepted)
ramp step   6: up U = 2.2500 eV  F+E_penalty+E_count = -156821.96302300 eV  (n_scf = 42, accepted)
ramp step   7: up U = 3.0000 eV  F+E_penalty+E_count = -156821.59013675 eV  (n_scf = 47, accepted)
ramp step   8: up U = 3.7500 eV  F+E_penalty+E_count = -156821.25216627 eV  (n_scf = 47, accepted)
ramp step   9: up U = 3.8700 eV  F+E_penalty+E_count = -156821.20114521 eV  (n_scf = 29, accepted)

The routes to the ground state at that U, polymorph S11. Each is named for its start, which the run is free to leave. The fillings tried have the nominal charge's count of electrons, or one within an electron of it. Where none of them beat the state that the search began with, an element's lowest filling is that state's
route                          E (eV)         gap (eV)  moments (μB)
lowest of all                  -156821.20888  1.577     Eu +5.90,+5.89,+5.89,+5.90
each element's lowest filling  -156821.20887  1.575     Eu +5.90,+5.89,+5.89,+5.90
Our code's search              -156821.07358  1.731     Eu +5.92,+5.91,+5.91,+5.92
U-ramping                      -156821.20115  1.538     Eu +5.90,+5.89,+5.89,+5.90

Unlike fillings after relaxation of the cell and atoms in r²SCAN+U+D4, polymorph S11. The spin orders are calculated on filling 1
state      atoms  volume (Å³ an atom)  space group  E (eV)         gap (eV)  moments (μB)
filling 1  54     17.845               P-1          -156825.41258  1.546     Eu +5.91,+5.91,+5.91,+5.91
filling 2  54     17.832               P-1          -156825.37959  1.368     Eu +5.91,+5.90,+5.90,+5.91

The same in HSE06+D4, polymorph S11
state      E (eV)         gap (eV)  moments (μB)
filling 1  -156575.70859  3.034     Eu +5.89,+5.88,+5.89,+5.89
filling 2  -156575.68047  2.826     Eu +5.88,+5.88,+5.88,+5.88

The primitive cell to which the supercells and wavevectors below refer, and its spins, polymorph S11
a =   8.9210   0.0102  -0.0108  (Å; length 8.921)
b =  -0.0418   9.1212   0.0187  (Å; length 9.121)
c =  -0.2838  -0.0931  11.8425  (Å; length 11.846)
element  fractional position   moment (μB)
Eu       0.2499 0.2496 0.9937  +5.91
Eu       0.2492 0.7513 0.9984  +5.91
Eu       0.7513 0.2492 0.0014  +5.91
Eu       0.7507 0.7509 0.0061  +5.91

Collinear spin orders in r²SCAN+U, polymorph S11, with the occupation matrices held (which in tests changed such energies by up to about a third): the lowest 14 of 32, each against parallel spins in its own supercell (rows of the matrix on the primitive cell)
supercell    spins     above parallel (meV a primitive cell)  gap (eV)
100/010/002  uuuudddd  -11.415                                1.69
100/010/001  uudd      -11.415                                1.69
100/011/002  ududdudu  -10.157                                1.75
100/011/002  uuuudddd  -10.066                                1.76
100/020/001  udduduud  -9.788                                 1.76
100/010/002  ududdudu  -7.854                                 1.74
100/010/001  uddu      -7.853                                 1.74
200/010/001  uuuudddd  -6.968                                 1.67
200/010/001  uudddduu  -6.716                                 1.65
101/010/002  uudddduu  -6.193                                 1.66
101/010/002  uuuudddd  -5.970                                 1.65
101/011/002  udduduud  -4.991                                 1.75
110/020/001  ududdudu  -4.990                                 1.75
101/011/002  uuuudddd  -4.781                                 1.73

The order that is called the lowest from here on, polymorph S11
uudd in 100/010/001
It lies 0.000 meV a primitive cell above uuuudddd in 100/010/002, and is taken because a near-tie goes to the earlier supercell in a fixed list, and to parallel spins.

Heisenberg fit, E = −Σ J s·s′ over pairs of unit spins within 12.37 Å, polymorph S11: 32 orders, rms energy 6.068 meV, rms miss of an order that is left out 0.345 meV
pair   distance (Å)  pairs a cell  J (meV)         error (meV)
Eu–Eu  4.45–4.45     2             -1.462          0.021
Eu–Eu  4.47–4.47     2             -1.419          0.021
Eu–Eu  4.55–4.55     2             0.442           0.022
Eu–Eu  4.58–4.58     2             0.446           0.021
Eu–Eu  6.36–6.38     5             -0.014          0.016
Eu–Eu  6.39–6.40     2             0.035           0.028
Eu–Eu  6.42–6.42     1             -0.036          0.043
Eu–Eu  8.92–8.92     4             -0.067          0.010
Eu–Eu  9.12–9.12     4             -0.023          0.009
Eu–Eu  10.00–10.02   6             -0.006          0.009
Eu–Eu  10.05–10.05   2             not determined
Eu–Eu  10.14–10.16   6             -0.001          0.009
Eu–Eu  10.18–10.18   2             not determined
Eu–Eu  11.85–11.85   4             0.011           0.010

Our DFT code, HSE06, polymorph S11, the lowest order, run in supercell 100/010/002
Crystal: 108 atoms, lattice volume = 1927.242 Å³
Magnetization: 0.0000 μB (488.0000 up, 488.0000 down)
Absolute magnetization: 49.2133 μB (∫|ρ↑−ρ↓|, with the PAW one-centre terms)
E sigma→0 (E₀):  -313132.223845 eV

Our DFT code, HSE06, polymorph S11, a rival (uuuudddd in 100/010/002), run in supercell 100/010/002
Crystal: 108 atoms, lattice volume = 1927.242 Å³
Magnetization: 0.0000 μB (488.0000 up, 488.0000 down)
Absolute magnetization: 49.2134 μB (∫|ρ↑−ρ↓|, with the PAW one-centre terms)
E sigma→0 (E₀):  -313132.223845 eV

That rival above the lowest order, polymorph S11. It is the closest among the orders that fit one supercell with the lowest, kept their moments before the hybrid and differ from it in the fitted pairs' alignments. The hybrid's difference is rounded to a hundredth of a meV
functional  meV a primitive cell
r²SCAN+U    -0.000
HSE06       -0.000

Classical Monte Carlo on the fitted couplings, without anisotropy, polymorph S11. Those that aren't determined keep the damped fit's own values. The order parameter m is the root of the spins' share in their strongest wavevector, and the other columns are the largest cell's. χ is from the net moment's mean square with nothing subtracted, so in a cell with a net moment it grows with the cell
T (K)  m, 576 spins  m, 1536 spins  m, 3200 spins  C (k_B a spin)  χ (μB/T a spin)  net moment / saturation  wavevector
1.61   0.878         0.875          0.881          1.18            0.24             0.004                    0 0 0
2      0.846         0.842          0.841          0.97            0.235            0.004                    0 0 0
2.65   0.774         0.781          0.787          1.04            0.244            0.005                    0 0 0
3.51   0.725         0.695          0.704          1.01            0.257            0.006                    0 0 0
4.66   0.558         0.582          0.590          1.20            0.273            0.007                    0 0 0
5.76   0.473         0.387          0.346          1.60            0.272            0.007                    0 0 0
7.64   0.275         0.193          0.144          1.17            0.291            0.009                    0 0 0.25
10     0.205         0.138          0.102          0.90            0.325            0.011                    0 0.1 0
12.5   0.184         0.120          0.088          0.54            0.261            0.011                    0 0.1 0.5

Peaks in that Monte Carlo, polymorph S11
spins  peak of m's variance (K)  maximum of smoothed C (K)  its height (k_B a spin)
576    5.04                      5.76                       1.52
1536   5.67                      6.64                       1.40
3200   5.37                      5.76                       1.53
peak of m's variance for 8 sets of couplings drawn from the fit's errors, each cooled through half as many temperatures, 576 spins (K): 1.54, 0.67, 5.25, 5.72, 4.21, 4.46, 5.0, 4.61
their standard deviation (K): 1.82
m at the lowest temperature (0.317 K), from the smallest cell to the largest: 0.978, 0.977, 0.978
the largest cell's strongest wavevector at the 43 temperatures below the peak: 0 0 0 at 42; 0 0 0.125 at 1
its highest m there: 0.978

The lowest order after its own relaxation in r²SCAN+U+D4, polymorph S11
state         atoms  volume (Å³ an atom)  space group  E (eV)       gap (eV)  moments (μB)
lowest order  54     17.84                P-1          -156825.425  1.678     Eu +5.92,+5.91,-5.91,-5.92



Our DFT code, the run with spin–orbit coupling, polymorph S11. Fully relativistic potentials give this energy a zero of its own.
  R²SCAN+U gives a shell that isn't half full too little orbital moment, in an f shell by several times, so its orbital and total
  moments here are unreliable
Magnetization: |M| = 0.0023 μB,  M = (-0.0011, -0.0021, +0.0000) μB
E sigma→0 (E₀):  -156587.602720 eV
--- Hubbard shell moments (per corrected site; Tr N in electrons; μ in μ_B) ---
  shell 0 (Eu): Tr N=6.1466  μ_S=(+5.9648, -0.0008, -0.0003)  μ_L=(-0.3254, +0.0262, +0.0028)  μ=(+5.6394, +0.0254, +0.0025)
  shell 1 (Eu): Tr N=6.1280  μ_S=(+5.9414, -0.0009, +0.0002)  μ_L=(-0.3686, +0.0093, +0.0009)  μ=(+5.5728, +0.0084, +0.0012)
  shell 2 (Eu): Tr N=6.1481  μ_S=(-5.9654, -0.0007, +0.0000)  μ_L=(+0.3243, +0.0245, +0.0024)  μ=(-5.6411, +0.0238, +0.0024)
  shell 3 (Eu): Tr N=6.1500  μ_S=(-5.9675, +0.0014, +0.0004)  μ_L=(+0.3250, -0.0263, -0.0041)  μ=(-5.6425, -0.0249, -0.0037)

Our DFT code, high-frequency dielectric tensor by linear response in HSE06, polymorph S11, and the hybrid's share of exact exchange
  3.346    0.050   -0.069
  0.050    3.380    0.068
 -0.069    0.068    3.063
3 / trace = 3 / 9.789 = 0.306
Our DFT code warned that the k-mesh looks too coarse for this response.

On the structure relaxed in r2SCAN+EpsX+D4, polymorph S11 (54 atoms, P-1, 17.542 Å³ an atom). The gaps are between the points of a coarse k-mesh, and so are upper limits
method and order                E (eV)         gap (eV)  net moment (μB)  moments (μB)
r2SCAN+EpsX+D4, lowest order    -156796.43356  5.669     0.0              Eu +5.90,+5.89,-5.89,-5.90
r2SCAN+EpsX+D4, parallel spins  -156796.43025  5.628     24.0             Eu +5.90,+5.89,+5.89,+5.90
HSE06+D4, lowest order          -156575.75626  3.312     0.0              Eu +5.88,+5.87,-5.87,-5.88

The lowest order's own cell after that relaxation, and its moments over 0.3 μB, polymorph S11
a =   8.8610   0.0278   0.0239  (Å; length 8.861)
b =  -0.0234   9.0969   0.0306  (Å; length 9.097)
c =  -0.2361  -0.0775  11.7508  (Å; length 11.753)
element  fractional position   moment (μB)
Eu       0.2536 0.2491 0.9780  +5.90
Eu       0.2479 0.7506 0.0001  +5.89
Eu       0.7526 0.2498 0.9997  -5.89
Eu       0.7470 0.7513 0.0218  -5.90

Starting structure, polymorph S3, as r²SCAN+rVV10 relaxed it
atoms  volume (Å³ an atom)
54     17.528

Our DFT code, linear response in r²SCAN+U, polymorph S3, in a first state, with U in = Eu 4.0 eV, cell repeated 1×1×1
Crystal: 54 atoms, lattice volume = 946.523 Å³
The response gave no U.

Mean energy of the shell's filled levels (eV), polymorph S3, and the U at which r²SCAN+U meets HSE06: U in + (HSE06 − at U in) / (at U in + 1 − at U in)
element  measured from                      HSE06  at U in  at U in + 1  U (eV)
Eu       the mean of the filled O p levels  0.498  0.034    -0.676       3.35

Our DFT code, linear response in r²SCAN+U, polymorph S3, in the lowest state of an earlier search, with U in = Eu 3.35 eV, cell repeated 1×1×1
Crystal: 54 atoms, lattice volume = 946.523 Å³
Eu (atom 50 and its equivalents): n₀ = 6.1790, χ₀ = -0.1156 eV⁻¹, χ = -0.0795 eV⁻¹, U = 3.916 eV
Eu (atom 51 and its equivalents): n₀ = 6.1717, χ₀ = -0.1114 eV⁻¹, χ = -0.0779 eV⁻¹, U = 3.849 eV

Our DFT code, linear response in r²SCAN+U, polymorph S3, in the lowest state of the search below, with U in = Eu 3.88 eV, cell repeated 1×1×1
Crystal: 54 atoms, lattice volume = 946.523 Å³
Eu (atom 50 and its equivalents): n₀ = 6.1613, χ₀ = -0.1003 eV⁻¹, χ = -0.0730 eV⁻¹, U = 3.723 eV
Eu (atom 51 and its equivalents): n₀ = 6.1547, χ₀ = -0.0962 eV⁻¹, χ = -0.0712 eV⁻¹, U = 3.648 eV

U by element, polymorph S3. The U used comes from the state before the last search, as the mean over that element's sites, and the last column is how far it moves when recalculated in that search's lowest state
element  U used (eV)  from             change (eV)
Eu       3.88         linear response  -0.19

Occupation-matrix control in r²SCAN+U, polymorph S3, Eu with 6 electrons: 11 of 11 starts converged (its two orbital bases give 11 distinct high-spin fillings), and the lowest 10 are listed
start                                              above lowest (eV an ion)  gap (eV)  moments (μB)
↑ x3 y3 x(y2-z2) y(z2-x2) z(x2-y2) xyz, ↓ none     0.0000                    1.55      Eu |m| 5.90 to 5.91
↑ x3 z3 x(y2-z2) y(z2-x2) z(x2-y2) xyz, ↓ none     0.0000                    1.55      Eu |m| 5.90 to 5.91
↑ z3 xz2 yz2 z(x2-y2) xyz x(x2-3y2), ↓ none        0.0000                    1.55      Eu |m| 5.90 to 5.91
↑ z3 yz2 z(x2-y2) xyz x(x2-3y2) y(3x2-y2), ↓ none  0.0000                    1.55      Eu |m| 5.90 to 5.91
↑ z3 xz2 z(x2-y2) xyz x(x2-3y2) y(3x2-y2), ↓ none  0.0000                    1.55      Eu |m| 5.90 to 5.91
↑ z3 xz2 yz2 z(x2-y2) xyz y(3x2-y2), ↓ none        0.0081                    1.31      Eu |m| 5.89 to 5.90
↑ y3 z3 x(y2-z2) y(z2-x2) z(x2-y2) xyz, ↓ none     0.0941                    1.57      Eu |m| 5.90 to 5.92
↑ x3 y3 z3 x(y2-z2) z(x2-y2) xyz, ↓ none           0.2114                    1.29      Eu |m| 5.84 to 5.86
↑ x3 y3 z3 y(z2-x2) z(x2-y2) xyz, ↓ none           0.2121                    1.29      Eu |m| 5.85 to 5.86
↑ x3 y3 z3 x(y2-z2) y(z2-x2) xyz, ↓ none           0.2158                    1.24      Eu |m| 5.84 to 5.86

Our DFT code, U-ramping in r²SCAN+U, polymorph S3 (some columns)
ramp step   1: up U = 0.0000 eV  F+E_penalty+E_count = -156823.41433854 eV  (n_scf = 57, accepted)
ramp step   2: up U = 0.2500 eV  F+E_penalty+E_count = -156823.23456202 eV  (n_scf = 29, accepted)
ramp step   3: up U = 0.5000 eV  F+E_penalty+E_count = -156823.06644144 eV  (n_scf = 35, accepted)
ramp step   4: up U = 1.0000 eV  F+E_penalty+E_count = -156822.75390417 eV  (n_scf = 37, accepted)
ramp step   5: up U = 1.5000 eV  F+E_penalty+E_count = -156822.46385514 eV  (n_scf = 32, accepted)
ramp step   6: up U = 2.2500 eV  F+E_penalty+E_count = -156822.06160161 eV  (n_scf = 38, accepted)
ramp step   7: up U = 3.0000 eV  F+E_penalty+E_count = -156821.69412107 eV  (n_scf = 39, accepted)
ramp step   8: up U = 3.7500 eV  F+E_penalty+E_count = -156821.35895917 eV  (n_scf = 39, accepted)
ramp step   9: up U = 3.8800 eV  F+E_penalty+E_count = -156821.30400555 eV  (n_scf = 24, accepted)

The routes to the ground state at that U, polymorph S3. Each is named for its start, which the run is free to leave. The fillings tried have the nominal charge's count of electrons, or one within an electron of it. Where none of them beat the state that the search began with, an element's lowest filling is that state's
route                          E (eV)         gap (eV)  moments (μB)
lowest of all                  -156821.30401  1.553     Eu +5.90,+5.91,+5.91,+5.90
each element's lowest filling  -156821.304    1.551     Eu +5.90,+5.91,+5.91,+5.90
Our code's search              -156821.30397  1.551     Eu +5.90,+5.91,+5.91,+5.90
U-ramping                      -156821.30401  1.553     Eu +5.90,+5.91,+5.91,+5.90

Unlike fillings after relaxation of the cell and atoms in r²SCAN+U+D4, polymorph S3. The spin orders are calculated on filling 1
state      atoms  volume (Å³ an atom)  space group  E (eV)         gap (eV)  moments (μB)
filling 1  54     17.654               P-1          -156825.47886  1.528     Eu +5.91,+5.91,+5.91,+5.91
filling 2  54     17.664               P-1          -156825.46119  1.373     Eu +5.91,+5.91,+5.91,+5.91

The primitive cell to which the supercells and wavevectors below refer, and its spins, polymorph S3
a =   8.9326  -0.0020   0.0022  (Å; length 8.933)
b =   0.0524   9.1334  -0.0041  (Å; length 9.134)
c =   0.5137   0.5977  11.6849  (Å; length 11.711)
element  fractional position   moment (μB)
Eu       0.2504 0.2542 0.9926  +5.91
Eu       0.2500 0.7559 0.9989  +5.91
Eu       0.7506 0.2445 0.0009  +5.91
Eu       0.7502 0.7462 0.0072  +5.91

Collinear spin orders in r²SCAN+U, polymorph S3, with the occupation matrices held (which in tests changed such energies by up to about a third): the lowest 14 of 32, each against parallel spins in its own supercell (rows of the matrix on the primitive cell)
supercell    spins     above parallel (meV a primitive cell)  gap (eV)
100/010/002  uuuudddd  -11.652                                1.67
100/010/001  uudd      -11.652                                1.67
100/011/002  ududdudu  -10.372                                1.73
100/011/002  uuuudddd  -10.273                                1.74
100/020/001  udduduud  -9.981                                 1.73
100/020/001  uudddduu  -9.886                                 1.74
100/010/002  ududdudu  -7.998                                 1.71
100/010/001  uddu      -7.998                                 1.71
200/010/001  uudddduu  -6.977                                 1.65
200/010/001  uuuudddd  -6.972                                 1.63
101/010/002  uudddduu  -6.198                                 1.63
101/010/002  uuuudddd  -6.177                                 1.65
110/020/001  uuuudddd  -4.985                                 1.71
110/020/001  udduduud  -4.944                                 1.73

The order that is called the lowest from here on, polymorph S3
uudd in 100/010/001
It lies 0.000 meV a primitive cell above uuuudddd in 100/010/002, and is taken because a near-tie goes to the earlier supercell in a fixed list, and to parallel spins.

Heisenberg fit, E = −Σ J s·s′ over pairs of unit spins within 12.39 Å, polymorph S3: 32 orders, rms energy 6.219 meV, rms miss of an order that is left out 0.422 meV
pair   distance (Å)  pairs a cell  J (meV)         error (meV)
Eu–Eu  4.46–4.47     4             -1.474          0.022
Eu–Eu  4.55–4.59     4             0.447           0.022
Eu–Eu  6.29–6.34     3             -0.020          0.035
Eu–Eu  6.37–6.37     1             -0.006          0.067
Eu–Eu  6.42–6.45     3             -0.007          0.035
Eu–Eu  6.48–6.48     1             -0.009          0.066
Eu–Eu  8.93–8.93     4             not determined
Eu–Eu  9.13–9.13     4             not determined
Eu–Eu  10.00–10.05   6             not determined
Eu–Eu  10.06–10.07   4             not determined
Eu–Eu  10.12–10.12   2             not determined
Eu–Eu  10.22–10.26   4             not determined
Eu–Eu  11.71–11.71   4             not determined
Eu–Eu  12.26–12.29   4             not determined

Our DFT code, HSE06, polymorph S3, the lowest order, run in supercell 100/010/002
Crystal: 108 atoms, lattice volume = 1906.646 Å³
Magnetization: 0.0000 μB (488.0000 up, 488.0000 down)
Absolute magnetization: 49.2294 μB (∫|ρ↑−ρ↓|, with the PAW one-centre terms)
E sigma→0 (E₀):  -313132.136534 eV

Our DFT code, HSE06, polymorph S3, a rival (uuuudddd in 100/010/002), run in supercell 100/010/002
Crystal: 108 atoms, lattice volume = 1906.646 Å³
Magnetization: 0.0000 μB (488.0000 up, 488.0000 down)
Absolute magnetization: 49.2293 μB (∫|ρ↑−ρ↓|, with the PAW one-centre terms)
E sigma→0 (E₀):  -313132.136535 eV

That rival above the lowest order, polymorph S3. It is the closest among the orders that fit one supercell with the lowest, kept their moments before the hybrid and differ from it in the fitted pairs' alignments. The hybrid's difference is rounded to a hundredth of a meV
functional  meV a primitive cell
r²SCAN+U    -0.000
HSE06       -0.000

Classical Monte Carlo on the fitted couplings, without anisotropy, polymorph S3. Those that aren't determined keep the damped fit's own values. The order parameter m is the root of the spins' share in their strongest wavevector, and the other columns are the largest cell's. χ is from the net moment's mean square with nothing subtracted, so in a cell with a net moment it grows with the cell
T (K)  m, 576 spins  m, 1536 spins  m, 3200 spins  C (k_B a spin)  χ (μB/T a spin)  net moment / saturation  wavevector
1.11   0.876         0.879          0.807          1.08            0.242            0.003                    0 0 0
1.47   0.838         0.811          0.863          1.05            0.199            0.003                    0 0 0
1.95   0.817         0.743          0.793          0.95            0.208            0.004                    0 0 0
2.41   0.746         0.618          0.786          0.85            0.27             0.005                    0 0 0
3.2    0.618         0.584          0.540          0.99            0.234            0.005                    0 0 0.125
4.24   0.660         0.503          0.446          1.15            0.23             0.006                    0 0 0
5.24   0.497         0.467          0.432          1.34            0.248            0.007                    0 0 0.125
6.96   0.400         0.302          0.234          1.47            0.261            0.008                    0 0 0.375
9.24   0.241         0.164          0.121          1.04            0.294            0.010                    0 0 0.375
11.4   0.200         0.134          0.096          0.72            0.288            0.011                    0 0 0.125
15.2   0.178         0.116          0.084          0.39            0.279            0.012                    0 0.1 0.5
